# Thermoelectric transport: Na2Li2TiSiF12, polymorph F2

The nominal charges in Na2Li2TiSiF12 are Na +1, Li +1, Ti +4, Si +4 and F -1.

Flat bands
The holes and the electrons of S19 have a mass over 30, so a band's Seebeck coefficient doesn't apply to them.

No power factor or zT
Neither is given for holes and electrons, since their scattering wasn't calculated.
